# Tests for magnetic moments: K2Tl2Ag2Sn9Au3Cl27

The nominal charges in K2Tl2Ag2Sn9Au3Cl27 are K +1, Tl +1, Ag +1, Sn +2, Au +1 and Cl -1.

Our DFT code, spin-polarised r²SCAN, polymorph F1 (state F1-6), seeded moments: parallel (some lines and columns)
Crystal: 45 atoms, lattice volume = 1291.402 Å³
Starting moments: Σ|m| = 45 μB on 45 of 45 sites
SCF iter   1: F=-164325.681249 eV  dr2=4.99e1  M=0.000 μB ∫|m|=4.524 μB
SCF iter   2: F=-164345.310015 eV  dr2=1.63e1  M=0.000 μB ∫|m|=3.208 μB
SCF iter   9: F=-164353.080528 eV  dr2=1.30e-4  M=0.000 μB ∫|m|=0.222 μB
SCF iter  17: F=-164353.081614 eV  dr2=6.86e-10  M=0.000 μB ∫|m|=0.000 μB
SCF converged after 17 iterations
Magnetization: 0.0000 μB (227.0000 up, 227.0000 down)
Absolute magnetization: 0.0001 μB (∫|ρ↑−ρ↓|, with the PAW one-centre terms)
E sigma→0 (E₀):  -164353.081614 eV

Our DFT code, spin-polarised r²SCAN, polymorph F1 (state F1-6), seeded moments: opposed 1 (some lines and columns)
Crystal: 45 atoms, lattice volume = 1291.402 Å³
Starting moments: Σ|m| = 45 μB on 45 of 45 sites
SCF iter   1: F=-164324.592104 eV  dr2=5.05e1  M=0.000 μB ∫|m|=5.490 μB
SCF iter   2: F=-164345.019637 eV  dr2=1.62e1  M=0.000 μB ∫|m|=4.064 μB
SCF iter   9: F=-164353.079991 eV  dr2=1.26e-4  M=0.000 μB ∫|m|=0.245 μB
SCF iter  17: F=-164353.081614 eV  dr2=9.54e-10  M=0.000 μB ∫|m|=0.000 μB
SCF converged after 17 iterations
Magnetization: 0.0000 μB (227.0000 up, 227.0000 down)
Absolute magnetization: 0.0001 μB (∫|ρ↑−ρ↓|, with the PAW one-centre terms)
E sigma→0 (E₀):  -164353.081614 eV

Our DFT code, spin-polarised r²SCAN, polymorph F1 (state F1-6), seeded moments: opposed 2 (some lines and columns)
Crystal: 45 atoms, lattice volume = 1291.402 Å³
Starting moments: Σ|m| = 45 μB on 45 of 45 sites
SCF iter   1: F=-164324.570698 eV  dr2=5.06e1  M=0.000 μB ∫|m|=5.215 μB
SCF iter   2: F=-164345.052214 eV  dr2=1.62e1  M=0.000 μB ∫|m|=3.840 μB
SCF iter   9: F=-164353.080056 eV  dr2=1.35e-4  M=0.000 μB ∫|m|=0.246 μB
SCF iter  17: F=-164353.081614 eV  dr2=9.47e-10  M=0.000 μB ∫|m|=0.000 μB
SCF converged after 17 iterations
Magnetization: 0.0000 μB (227.0000 up, 227.0000 down)
Absolute magnetization: 0.0001 μB (∫|ρ↑−ρ↓|, with the PAW one-centre terms)
E sigma→0 (E₀):  -164353.081614 eV

Our DFT code, spin-polarised r²SCAN, polymorph S153, seeded moments: parallel (some lines and columns)
Crystal: 45 atoms, lattice volume = 1278.723 Å³
Starting moments: Σ|m| = 45 μB on 45 of 45 sites
SCF iter   1: F=-164328.638816 eV  dr2=4.53e1  M=0.000 μB ∫|m|=4.549 μB
SCF iter   2: F=-164345.710251 eV  dr2=1.53e1  M=0.000 μB ∫|m|=3.226 μB
SCF iter   9: F=-164352.789959 eV  dr2=8.39e-5  M=0.000 μB ∫|m|=0.222 μB
SCF iter  17: F=-164352.791011 eV  dr2=4.85e-10  M=0.000 μB ∫|m|=0.000 μB
SCF converged after 17 iterations
Magnetization: 0.0000 μB (227.0000 up, 227.0000 down)
Absolute magnetization: 0.0001 μB (∫|ρ↑−ρ↓|, with the PAW one-centre terms)
E sigma→0 (E₀):  -164352.791011 eV

Our DFT code, spin-polarised r²SCAN, polymorph S153, seeded moments: opposed 1 (some lines and columns)
Crystal: 45 atoms, lattice volume = 1278.723 Å³
Starting moments: Σ|m| = 45 μB on 45 of 45 sites
SCF iter   1: F=-164327.604851 eV  dr2=4.58e1  M=0.000 μB ∫|m|=5.497 μB
SCF iter   2: F=-164345.409973 eV  dr2=1.52e1  M=0.000 μB ∫|m|=4.075 μB
SCF iter  10: F=-164352.790667 eV  dr2=1.75e-5  M=0.000 μB ∫|m|=0.115 μB
SCF iter  18: F=-164352.791011 eV  dr2=5.52e-11  M=0.000 μB ∫|m|=0.000 μB
SCF converged after 18 iterations
Magnetization: 0.0000 μB (227.0000 up, 227.0000 down)
Absolute magnetization: 0.0001 μB (∫|ρ↑−ρ↓|, with the PAW one-centre terms)
E sigma→0 (E₀):  -164352.791011 eV

Our DFT code, spin-polarised r²SCAN, polymorph S153, seeded moments: opposed 2 (some lines and columns)
Crystal: 45 atoms, lattice volume = 1278.723 Å³
Starting moments: Σ|m| = 45 μB on 45 of 45 sites
SCF iter   1: F=-164327.646316 eV  dr2=4.58e1  M=0.000 μB ∫|m|=5.274 μB
SCF iter   2: F=-164345.429141 eV  dr2=1.52e1  M=0.000 μB ∫|m|=3.904 μB
SCF iter  10: F=-164352.790668 eV  dr2=1.76e-5  M=0.000 μB ∫|m|=0.115 μB
SCF iter  18: F=-164352.791011 eV  dr2=5.29e-11  M=0.000 μB ∫|m|=0.000 μB
SCF converged after 18 iterations
Magnetization: 0.0000 μB (227.0000 up, 227.0000 down)
Absolute magnetization: 0.0001 μB (∫|ρ↑−ρ↓|, with the PAW one-centre terms)
E sigma→0 (E₀):  -164352.791011 eV

Our DFT code, spin-polarised r²SCAN, polymorph S156, seeded moments: parallel (some lines and columns)
Crystal: 45 atoms, lattice volume = 1279.950 Å³
Starting moments: Σ|m| = 45 μB on 45 of 45 sites
SCF iter   1: F=-164328.833594 eV  dr2=4.48e1  M=0.000 μB ∫|m|=4.528 μB
SCF iter   2: F=-164345.661327 eV  dr2=1.52e1  M=0.000 μB ∫|m|=3.208 μB
SCF iter   9: F=-164352.751059 eV  dr2=9.87e-5  M=0.000 μB ∫|m|=0.221 μB
SCF iter  17: F=-164352.752114 eV  dr2=4.22e-10  M=0.000 μB ∫|m|=0.000 μB
SCF converged after 17 iterations
Magnetization: 0.0000 μB (227.0000 up, 227.0000 down)
Absolute magnetization: 0.0001 μB (∫|ρ↑−ρ↓|, with the PAW one-centre terms)
E sigma→0 (E₀):  -164352.752114 eV

Our DFT code, spin-polarised r²SCAN, polymorph S156, seeded moments: opposed 1 (some lines and columns)
Crystal: 45 atoms, lattice volume = 1279.950 Å³
Starting moments: Σ|m| = 45 μB on 45 of 45 sites
SCF iter   1: F=-164327.850535 eV  dr2=4.53e1  M=0.000 μB ∫|m|=5.416 μB
SCF iter   2: F=-164345.370050 eV  dr2=1.52e1  M=0.000 μB ∫|m|=4.040 μB
SCF iter  10: F=-164352.751732 eV  dr2=1.98e-5  M=0.000 μB ∫|m|=0.121 μB
SCF iter  18: F=-164352.752114 eV  dr2=4.83e-11  M=0.000 μB ∫|m|=0.000 μB
SCF converged after 18 iterations
Magnetization: 0.0000 μB (227.0000 up, 227.0000 down)
Absolute magnetization: 0.0001 μB (∫|ρ↑−ρ↓|, with the PAW one-centre terms)
E sigma→0 (E₀):  -164352.752114 eV

Our DFT code, spin-polarised r²SCAN, polymorph S156, seeded moments: opposed 2 (some lines and columns)
Crystal: 45 atoms, lattice volume = 1279.950 Å³
Starting moments: Σ|m| = 45 μB on 45 of 45 sites
SCF iter   1: F=-164327.968226 eV  dr2=4.52e1  M=0.000 μB ∫|m|=5.074 μB
SCF iter   2: F=-164345.418629 eV  dr2=1.52e1  M=0.000 μB ∫|m|=3.771 μB
SCF iter  10: F=-164352.751767 eV  dr2=1.99e-5  M=0.000 μB ∫|m|=0.115 μB
SCF iter  18: F=-164352.752114 eV  dr2=4.78e-11  M=0.000 μB ∫|m|=0.000 μB
SCF converged after 18 iterations
Magnetization: 0.0000 μB (227.0000 up, 227.0000 down)
Absolute magnetization: 0.0001 μB (∫|ρ↑−ρ↓|, with the PAW one-centre terms)
E sigma→0 (E₀):  -164352.752114 eV

Our DFT code, spin-polarised r²SCAN, polymorph S2 (state S1), seeded moments: parallel (some lines and columns)
Crystal: 45 atoms, lattice volume = 1306.534 Å³
Starting moments: Σ|m| = 45 μB on 45 of 45 sites
SCF iter   1: F=-164325.753494 eV  dr2=5.02e1  M=0.000 μB ∫|m|=4.541 μB
SCF iter   2: F=-164345.527716 eV  dr2=1.63e1  M=0.000 μB ∫|m|=3.222 μB
SCF iter   9: F=-164353.222188 eV  dr2=1.18e-4  M=0.000 μB ∫|m|=0.223 μB
SCF iter  17: F=-164353.223259 eV  dr2=8.32e-10  M=0.000 μB ∫|m|=0.000 μB
SCF converged after 17 iterations
Magnetization: 0.0000 μB (227.0000 up, 227.0000 down)
Absolute magnetization: 0.0001 μB (∫|ρ↑−ρ↓|, with the PAW one-centre terms)
E sigma→0 (E₀):  -164353.223259 eV

Our DFT code, spin-polarised r²SCAN, polymorph S2 (state S1), seeded moments: opposed 1 (some lines and columns)
Crystal: 45 atoms, lattice volume = 1306.534 Å³
Starting moments: Σ|m| = 45 μB on 45 of 45 sites
SCF iter   1: F=-164324.643605 eV  dr2=5.08e1  M=0.000 μB ∫|m|=5.572 μB
SCF iter   2: F=-164345.230072 eV  dr2=1.62e1  M=0.000 μB ∫|m|=4.130 μB
SCF iter   9: F=-164353.221527 eV  dr2=1.41e-4  M=0.000 μB ∫|m|=0.257 μB
SCF iter  17: F=-164353.223259 eV  dr2=7.27e-10  M=0.000 μB ∫|m|=0.000 μB
SCF converged after 17 iterations
Magnetization: 0.0000 μB (227.0000 up, 227.0000 down)
Absolute magnetization: 0.0001 μB (∫|ρ↑−ρ↓|, with the PAW one-centre terms)
E sigma→0 (E₀):  -164353.223259 eV

Our DFT code, spin-polarised r²SCAN, polymorph S2 (state S1), seeded moments: opposed 2 (some lines and columns)
Crystal: 45 atoms, lattice volume = 1306.534 Å³
Starting moments: Σ|m| = 45 μB on 45 of 45 sites
SCF iter   1: F=-164324.820792 eV  dr2=5.07e1  M=0.000 μB ∫|m|=5.183 μB
SCF iter   2: F=-164345.281037 eV  dr2=1.62e1  M=0.000 μB ∫|m|=3.855 μB
SCF iter   9: F=-164353.221581 eV  dr2=1.41e-4  M=0.000 μB ∫|m|=0.256 μB
SCF iter  17: F=-164353.223259 eV  dr2=6.36e-10  M=0.000 μB ∫|m|=0.000 μB
SCF converged after 17 iterations
Magnetization: 0.0000 μB (227.0000 up, 227.0000 down)
Absolute magnetization: 0.0001 μB (∫|ρ↑−ρ↓|, with the PAW one-centre terms)
E sigma→0 (E₀):  -164353.223259 eV

Our DFT code, spin-polarised r²SCAN, polymorph S13, seeded moments: parallel (some lines and columns)
Crystal: 45 atoms, lattice volume = 1308.883 Å³
Starting moments: Σ|m| = 45 μB on 45 of 45 sites
SCF iter   1: F=-164321.829889 eV  dr2=5.50e1  M=0.000 μB ∫|m|=4.559 μB
SCF iter   2: F=-164344.985025 eV  dr2=1.68e1  M=0.000 μB ∫|m|=3.226 μB
SCF iter   9: F=-164353.161238 eV  dr2=1.65e-4  M=0.000 μB ∫|m|=0.223 μB
SCF iter  17: F=-164353.162322 eV  dr2=6.27e-10  M=0.000 μB ∫|m|=0.000 μB
SCF converged after 17 iterations
Magnetization: 0.0000 μB (227.0000 up, 227.0000 down)
Absolute magnetization: 0.0001 μB (∫|ρ↑−ρ↓|, with the PAW one-centre terms)
E sigma→0 (E₀):  -164353.162322 eV

Our DFT code, spin-polarised r²SCAN, polymorph S13, seeded moments: opposed 1 (some lines and columns)
Crystal: 45 atoms, lattice volume = 1308.883 Å³
Starting moments: Σ|m| = 45 μB on 45 of 45 sites
SCF iter   1: F=-164320.591040 eV  dr2=5.57e1  M=0.000 μB ∫|m|=5.632 μB
SCF iter   2: F=-164344.736454 eV  dr2=1.67e1  M=0.000 μB ∫|m|=4.141 μB
SCF iter  10: F=-164353.161854 eV  dr2=4.93e-5  M=0.000 μB ∫|m|=0.133 μB
SCF iter  18: F=-164353.162322 eV  dr2=1.33e-10  M=0.000 μB ∫|m|=0.000 μB
SCF converged after 18 iterations
Magnetization: 0.0000 μB (227.0000 up, 227.0000 down)
Absolute magnetization: 0.0001 μB (∫|ρ↑−ρ↓|, with the PAW one-centre terms)
E sigma→0 (E₀):  -164353.162322 eV

Our DFT code, spin-polarised r²SCAN, polymorph S13, seeded moments: opposed 2 (some lines and columns)
Crystal: 45 atoms, lattice volume = 1308.883 Å³
Starting moments: Σ|m| = 45 μB on 45 of 45 sites
SCF iter   1: F=-164320.663047 eV  dr2=5.57e1  M=0.000 μB ∫|m|=5.295 μB
SCF iter   2: F=-164344.780494 eV  dr2=1.67e1  M=0.000 μB ∫|m|=3.876 μB
SCF iter  10: F=-164353.161912 eV  dr2=4.87e-5  M=0.000 μB ∫|m|=0.126 μB
SCF iter  18: F=-164353.162322 eV  dr2=1.19e-10  M=0.000 μB ∫|m|=0.000 μB
SCF converged after 18 iterations
Magnetization: 0.0000 μB (227.0000 up, 227.0000 down)
Absolute magnetization: 0.0001 μB (∫|ρ↑−ρ↓|, with the PAW one-centre terms)
E sigma→0 (E₀):  -164353.162322 eV

Our DFT code, spin-polarised r²SCAN, polymorph S168, seeded moments: parallel (some lines and columns)
Crystal: 45 atoms, lattice volume = 1287.631 Å³
Starting moments: Σ|m| = 45 μB on 45 of 45 sites
SCF iter   1: F=-164329.768633 eV  dr2=4.34e1  M=0.000 μB ∫|m|=4.528 μB
SCF iter   2: F=-164345.939590 eV  dr2=1.47e1  M=0.000 μB ∫|m|=3.216 μB
SCF iter   9: F=-164352.701727 eV  dr2=9.16e-5  M=0.000 μB ∫|m|=0.221 μB
SCF iter  17: F=-164352.702775 eV  dr2=3.54e-10  M=0.000 μB ∫|m|=0.000 μB
SCF converged after 17 iterations
Magnetization: 0.0000 μB (227.0000 up, 227.0000 down)
Absolute magnetization: 0.0001 μB (∫|ρ↑−ρ↓|, with the PAW one-centre terms)
E sigma→0 (E₀):  -164352.702775 eV

Our DFT code, spin-polarised r²SCAN, polymorph S168, seeded moments: opposed 1 (some lines and columns)
Crystal: 45 atoms, lattice volume = 1287.631 Å³
Starting moments: Σ|m| = 45 μB on 45 of 45 sites
SCF iter   1: F=-164328.893769 eV  dr2=4.37e1  M=0.000 μB ∫|m|=5.363 μB
SCF iter   2: F=-164345.650060 eV  dr2=1.47e1  M=0.000 μB ∫|m|=4.011 μB
SCF iter  10: F=-164352.702466 eV  dr2=2.02e-5  M=0.000 μB ∫|m|=0.109 μB
SCF iter  18: F=-164352.702775 eV  dr2=3.77e-11  M=0.000 μB ∫|m|=0.000 μB
SCF converged after 18 iterations
Magnetization: 0.0000 μB (227.0000 up, 227.0000 down)
Absolute magnetization: 0.0001 μB (∫|ρ↑−ρ↓|, with the PAW one-centre terms)
E sigma→0 (E₀):  -164352.702775 eV

Our DFT code, spin-polarised r²SCAN, polymorph S168, seeded moments: opposed 2 (some lines and columns)
Crystal: 45 atoms, lattice volume = 1287.631 Å³
Starting moments: Σ|m| = 45 μB on 45 of 45 sites
SCF iter   1: F=-164328.931544 eV  dr2=4.37e1  M=0.000 μB ∫|m|=5.183 μB
SCF iter   2: F=-164345.675394 eV  dr2=1.47e1  M=0.000 μB ∫|m|=3.865 μB
SCF iter  10: F=-164352.702485 eV  dr2=1.89e-5  M=0.000 μB ∫|m|=0.104 μB
SCF iter  18: F=-164352.702775 eV  dr2=3.31e-11  M=0.000 μB ∫|m|=0.000 μB
SCF converged after 18 iterations
Magnetization: 0.0000 μB (227.0000 up, 227.0000 down)
Absolute magnetization: 0.0001 μB (∫|ρ↑−ρ↓|, with the PAW one-centre terms)
E sigma→0 (E₀):  -164352.702775 eV

Our DFT code, spin-polarised r²SCAN, polymorph S25, seeded moments: parallel (some lines and columns)
Crystal: 45 atoms, lattice volume = 1298.894 Å³
Starting moments: Σ|m| = 45 μB on 45 of 45 sites
SCF iter   1: F=-164327.985652 eV  dr2=4.72e1  M=0.000 μB ∫|m|=4.534 μB
SCF iter   2: F=-164345.602824 eV  dr2=1.59e1  M=0.000 μB ∫|m|=3.217 μB
SCF iter   9: F=-164353.035661 eV  dr2=1.06e-4  M=0.000 μB ∫|m|=0.222 μB
SCF iter  17: F=-164353.036735 eV  dr2=7.66e-10  M=0.000 μB ∫|m|=0.000 μB
SCF converged after 17 iterations
Magnetization: 0.0000 μB (227.0000 up, 227.0000 down)
Absolute magnetization: 0.0001 μB (∫|ρ↑−ρ↓|, with the PAW one-centre terms)
E sigma→0 (E₀):  -164353.036735 eV

Our DFT code, spin-polarised r²SCAN, polymorph S25, seeded moments: opposed 1 (some lines and columns)
Crystal: 45 atoms, lattice volume = 1298.894 Å³
Starting moments: Σ|m| = 45 μB on 45 of 45 sites
SCF iter   1: F=-164326.920772 eV  dr2=4.78e1  M=0.000 μB ∫|m|=5.628 μB
SCF iter   2: F=-164345.294479 eV  dr2=1.59e1  M=0.000 μB ∫|m|=4.195 μB
SCF iter  10: F=-164353.036270 eV  dr2=2.47e-5  M=0.000 μB ∫|m|=0.134 μB
SCF iter  18: F=-164353.036735 eV  dr2=9.63e-11  M=0.000 μB ∫|m|=0.000 μB
SCF converged after 18 iterations
Magnetization: 0.0000 μB (227.0000 up, 227.0000 down)
Absolute magnetization: 0.0001 μB (∫|ρ↑−ρ↓|, with the PAW one-centre terms)
E sigma→0 (E₀):  -164353.036735 eV

Our DFT code, spin-polarised r²SCAN, polymorph S25, seeded moments: opposed 2 (some lines and columns)
Crystal: 45 atoms, lattice volume = 1298.894 Å³
Starting moments: Σ|m| = 45 μB on 45 of 45 sites
SCF iter   1: F=-164327.068278 eV  dr2=4.77e1  M=0.000 μB ∫|m|=5.233 μB
SCF iter   2: F=-164345.337417 eV  dr2=1.59e1  M=0.000 μB ∫|m|=3.899 μB
SCF iter  10: F=-164353.036287 eV  dr2=2.31e-5  M=0.000 μB ∫|m|=0.130 μB
SCF iter  18: F=-164353.036735 eV  dr2=1.09e-10  M=0.000 μB ∫|m|=0.000 μB
SCF converged after 18 iterations
Magnetization: 0.0000 μB (227.0000 up, 227.0000 down)
Absolute magnetization: 0.0001 μB (∫|ρ↑−ρ↓|, with the PAW one-centre terms)
E sigma→0 (E₀):  -164353.036735 eV

Our DFT code, spin-polarised r²SCAN, polymorph S27, seeded moments: parallel (some lines and columns)
Crystal: 45 atoms, lattice volume = 1308.727 Å³
Starting moments: Σ|m| = 45 μB on 45 of 45 sites
SCF iter   1: F=-164330.328614 eV  dr2=4.40e1  M=0.000 μB ∫|m|=4.477 μB
SCF iter   2: F=-164346.366984 eV  dr2=1.49e1  M=0.000 μB ∫|m|=3.189 μB
SCF iter   9: F=-164353.065342 eV  dr2=1.16e-4  M=0.000 μB ∫|m|=0.221 μB
SCF iter  17: F=-164353.066408 eV  dr2=7.81e-10  M=0.000 μB ∫|m|=0.000 μB
SCF converged after 17 iterations
Magnetization: 0.0000 μB (227.0000 up, 227.0000 down)
Absolute magnetization: 0.0001 μB (∫|ρ↑−ρ↓|, with the PAW one-centre terms)
E sigma→0 (E₀):  -164353.066408 eV

Our DFT code, spin-polarised r²SCAN, polymorph S27, seeded moments: opposed 1 (some lines and columns)
Crystal: 45 atoms, lattice volume = 1308.727 Å³
Starting moments: Σ|m| = 45 μB on 45 of 45 sites
SCF iter   1: F=-164329.416050 eV  dr2=4.44e1  M=0.000 μB ∫|m|=5.380 μB
SCF iter   2: F=-164346.068896 eV  dr2=1.49e1  M=0.000 μB ∫|m|=4.020 μB
SCF iter   9: F=-164353.064756 eV  dr2=1.15e-4  M=0.000 μB ∫|m|=0.247 μB
SCF iter  17: F=-164353.066408 eV  dr2=7.18e-10  M=0.000 μB ∫|m|=0.000 μB
SCF converged after 17 iterations
Magnetization: 0.0000 μB (227.0000 up, 227.0000 down)
Absolute magnetization: 0.0001 μB (∫|ρ↑−ρ↓|, with the PAW one-centre terms)
E sigma→0 (E₀):  -164353.066408 eV

Our DFT code, spin-polarised r²SCAN, polymorph S27, seeded moments: opposed 2 (some lines and columns)
Crystal: 45 atoms, lattice volume = 1308.727 Å³
Starting moments: Σ|m| = 45 μB on 45 of 45 sites
SCF iter   1: F=-164329.544900 eV  dr2=4.43e1  M=0.000 μB ∫|m|=5.199 μB
SCF iter   2: F=-164346.113807 eV  dr2=1.49e1  M=0.000 μB ∫|m|=3.886 μB
SCF iter  10: F=-164353.065963 eV  dr2=2.68e-5  M=0.000 μB ∫|m|=0.131 μB
SCF iter  18: F=-164353.066408 eV  dr2=8.77e-11  M=0.000 μB ∫|m|=0.000 μB
SCF converged after 18 iterations
Magnetization: 0.0000 μB (227.0000 up, 227.0000 down)
Absolute magnetization: 0.0001 μB (∫|ρ↑−ρ↓|, with the PAW one-centre terms)
E sigma→0 (E₀):  -164353.066408 eV

Our DFT code, spin-polarised r²SCAN, polymorph S35, seeded moments: parallel (some lines and columns)
Crystal: 45 atoms, lattice volume = 1325.361 Å³
Starting moments: Σ|m| = 45 μB on 45 of 45 sites
SCF iter   1: F=-164329.803491 eV  dr2=4.49e1  M=0.000 μB ∫|m|=4.502 μB
SCF iter   2: F=-164346.195933 eV  dr2=1.52e1  M=0.000 μB ∫|m|=3.210 μB
SCF iter   9: F=-164353.091329 eV  dr2=1.34e-4  M=0.000 μB ∫|m|=0.224 μB
SCF iter  17: F=-164353.092437 eV  dr2=6.29e-10  M=0.000 μB ∫|m|=0.000 μB
SCF converged after 17 iterations
Magnetization: 0.0000 μB (227.0000 up, 227.0000 down)
Absolute magnetization: 0.0001 μB (∫|ρ↑−ρ↓|, with the PAW one-centre terms)
E sigma→0 (E₀):  -164353.092437 eV

Our DFT code, spin-polarised r²SCAN, polymorph S35, seeded moments: opposed 1 (some lines and columns)
Crystal: 45 atoms, lattice volume = 1325.361 Å³
Starting moments: Σ|m| = 45 μB on 45 of 45 sites
SCF iter   1: F=-164328.839996 eV  dr2=4.53e1  M=0.000 μB ∫|m|=5.267 μB
SCF iter   2: F=-164345.907949 eV  dr2=1.51e1  M=0.000 μB ∫|m|=3.937 μB
SCF iter  10: F=-164353.092003 eV  dr2=2.58e-5  M=0.000 μB ∫|m|=0.126 μB
SCF iter  18: F=-164353.092437 eV  dr2=8.87e-11  M=0.000 μB ∫|m|=0.000 μB
SCF converged after 18 iterations
Magnetization: 0.0000 μB (227.0000 up, 227.0000 down)
Absolute magnetization: 0.0001 μB (∫|ρ↑−ρ↓|, with the PAW one-centre terms)
E sigma→0 (E₀):  -164353.092437 eV

Our DFT code, spin-polarised r²SCAN, polymorph S35, seeded moments: opposed 2 (some lines and columns)
Crystal: 45 atoms, lattice volume = 1325.361 Å³
Starting moments: Σ|m| = 45 μB on 45 of 45 sites
SCF iter   1: F=-164328.958383 eV  dr2=4.53e1  M=0.000 μB ∫|m|=5.254 μB
SCF iter   2: F=-164345.943230 eV  dr2=1.51e1  M=0.000 μB ∫|m|=3.913 μB
SCF iter   9: F=-164353.090813 eV  dr2=1.02e-4  M=0.000 μB ∫|m|=0.252 μB
SCF iter  17: F=-164353.092437 eV  dr2=7.34e-10  M=0.000 μB ∫|m|=0.000 μB
SCF converged after 17 iterations
Magnetization: 0.0000 μB (227.0000 up, 227.0000 down)
Absolute magnetization: 0.0001 μB (∫|ρ↑−ρ↓|, with the PAW one-centre terms)
E sigma→0 (E₀):  -164353.092437 eV

Our DFT code, spin-polarised r²SCAN, polymorph S37 (state S32), seeded moments: parallel (some lines and columns)
Crystal: 45 atoms, lattice volume = 1323.453 Å³
Starting moments: Σ|m| = 45 μB on 45 of 45 sites
SCF iter   1: F=-164329.420377 eV  dr2=4.50e1  M=0.000 μB ∫|m|=4.508 μB
SCF iter   2: F=-164346.267924 eV  dr2=1.50e1  M=0.000 μB ∫|m|=3.207 μB
SCF iter   9: F=-164353.084850 eV  dr2=1.39e-4  M=0.000 μB ∫|m|=0.223 μB
SCF iter  17: F=-164353.085939 eV  dr2=6.00e-10  M=0.000 μB ∫|m|=0.000 μB
SCF converged after 17 iterations
Magnetization: 0.0000 μB (227.0000 up, 227.0000 down)
Absolute magnetization: 0.0001 μB (∫|ρ↑−ρ↓|, with the PAW one-centre terms)
E sigma→0 (E₀):  -164353.085939 eV

Our DFT code, spin-polarised r²SCAN, polymorph S37 (state S32), seeded moments: opposed 1 (some lines and columns)
Crystal: 45 atoms, lattice volume = 1323.453 Å³
Starting moments: Σ|m| = 45 μB on 45 of 45 sites
SCF iter   1: F=-164328.495357 eV  dr2=4.54e1  M=0.000 μB ∫|m|=5.396 μB
SCF iter   2: F=-164345.973367 eV  dr2=1.49e1  M=0.000 μB ∫|m|=4.036 μB
SCF iter  10: F=-164353.085483 eV  dr2=3.69e-5  M=0.000 μB ∫|m|=0.131 μB
SCF iter  18: F=-164353.085939 eV  dr2=1.10e-10  M=0.000 μB ∫|m|=0.000 μB
SCF converged after 18 iterations
Magnetization: 0.0000 μB (227.0000 up, 227.0000 down)
Absolute magnetization: 0.0001 μB (∫|ρ↑−ρ↓|, with the PAW one-centre terms)
E sigma→0 (E₀):  -164353.085939 eV

Our DFT code, spin-polarised r²SCAN, polymorph S37 (state S32), seeded moments: opposed 2 (some lines and columns)
Crystal: 45 atoms, lattice volume = 1323.453 Å³
Starting moments: Σ|m| = 45 μB on 45 of 45 sites
SCF iter   1: F=-164328.585832 eV  dr2=4.54e1  M=0.000 μB ∫|m|=5.139 μB
SCF iter   2: F=-164346.023778 eV  dr2=1.49e1  M=0.000 μB ∫|m|=3.837 μB
SCF iter  10: F=-164353.085486 eV  dr2=3.73e-5  M=0.000 μB ∫|m|=0.133 μB
SCF iter  18: F=-164353.085939 eV  dr2=1.19e-10  M=0.000 μB ∫|m|=0.000 μB
SCF converged after 18 iterations
Magnetization: 0.0000 μB (227.0000 up, 227.0000 down)
Absolute magnetization: 0.0001 μB (∫|ρ↑−ρ↓|, with the PAW one-centre terms)
E sigma→0 (E₀):  -164353.085939 eV
